# Searches of neighbouring compositions: SrSn3PbTe9

DFT here is VASP in r²SCAN+rVV10. “The potential” is a learned interatomic potential.

SrSn5Te15Pb2, as DFT relaxed it:
P1; a 8.872, b 8.874, c 19.430, α 83.4, β 83.4, γ 90.0
Sr 0.587 0.087 0.653
Sr 0.088 0.588 0.653
Sn 0.983 0.982 0.070
Sn 0.398 0.398 0.409
Sn 0.777 0.777 0.897
Sn 0.985 0.484 0.063
Sn 0.192 0.193 0.233
Sn 0.276 0.776 0.899
Sn 0.898 0.898 0.408
Sn 0.277 0.277 0.897
Sn 0.484 0.984 0.063
Sn 0.692 0.692 0.233
Te 0.068 0.068 0.732
Te 0.607 0.608 0.573
Te 0.898 0.398 0.408
Te 0.816 0.816 0.741
Te 0.522 0.022 0.904
Te 0.818 0.317 0.733
Te 0.230 0.230 0.069
Te 0.943 0.442 0.232
Te 0.027 0.022 0.906
Te 0.737 0.229 0.069
Te 0.650 0.652 0.398
Te 0.861 0.360 0.562
Te 0.942 0.941 0.235
Te 0.649 0.149 0.409
Te 0.359 0.359 0.564
Te 0.568 0.568 0.729
Te 0.108 0.107 0.573
Te 0.399 0.898 0.407
Te 0.315 0.314 0.742
Te 0.028 0.528 0.903
Te 0.316 0.817 0.737
Te 0.736 0.736 0.069
Te 0.442 0.942 0.233
Te 0.522 0.529 0.903
Te 0.231 0.736 0.067
Te 0.152 0.150 0.398
Te 0.359 0.860 0.564
Te 0.441 0.441 0.238
Te 0.148 0.648 0.408
Te 0.861 0.860 0.563
Pb 0.776 0.276 0.899
Pb 0.690 0.190 0.243
Pb 0.483 0.482 0.070
Pb 0.190 0.690 0.242
Sr has 8 Te at 3.50–3.59 Å; Sn has 6 Te at 2.97–3.31 Å; Pb has 6 Te at 3.14–3.35 Å; Te–Te contacts of 2.96–3.16 Å.

The relaxation of SrSn5Te15Pb2 on the coarser k-mesh, printed by the script:
step    energy/eV  volume/Å³  force/(eV/Å)  pressure/GPa  cycles
   1  -1277.80899   1472.232        0.1613         1.288      21
   2  -1277.94923    1501.87        0.1356         0.374      13
   3  -1277.98383   1514.191        0.1069        -0.048      14
   4  -1277.99751   1515.326        0.0338        -0.051      17
   5  -1277.99927   1513.451        0.0231         0.006      23
   6  -1278.19876   1513.451        0.2825         0.023      19
   7  -1278.13464   1483.375        0.2864         0.957      10
   8   -1278.2516   1508.065         0.133         0.071      14
   9  -1278.25679   1508.598        0.0641         0.058      18
  10  -1278.25884    1509.45        0.0194         0.072      18

VASP's OSZICAR for SrSn5Te15Pb2, on the final 4×4×2 k-mesh:
       N       E                     dE             d eps       ncg     rms          rms(c)
DAV:   1    -0.127829420482E+04   -0.12783E+04   -0.10387E+01 16848   0.166E+01    0.170E+01
DAV:   2    -0.127830969853E+04   -0.15494E-01   -0.26257E+00 20772   0.827E+00    0.110E+01
DAV:   3    -0.127889544619E+04   -0.58575E+00   -0.39207E+00 20244   0.848E+00    0.466E+00
DAV:   4    -0.127831405863E+04    0.58139E+00   -0.38157E+00 20304   0.730E+00    0.135E+00
DAV:   5    -0.127828403464E+04    0.30024E-01   -0.45846E-01 20436   0.288E+00    0.115E+00
DAV:   6    -0.127829381910E+04   -0.97845E-02   -0.14936E-01 20448   0.199E+00    0.127E+00
DAV:   7    -0.127829572729E+04   -0.19082E-02   -0.28070E-02 20796   0.103E+00    0.120E+00
DAV:   8    -0.127829477738E+04    0.94990E-03   -0.58042E-03 19932   0.500E-01    0.292E-01
DAV:   9    -0.127829476525E+04    0.12135E-04   -0.27578E-03 19728   0.438E-01    0.329E-01
DAV:  10    -0.127829416322E+04    0.60203E-03   -0.10958E-03 18732   0.132E-01    0.137E-01
DAV:  11    -0.127829392125E+04    0.24197E-03   -0.14826E-04 14460   0.932E-02    0.977E-02
DAV:  12    -0.127829368714E+04    0.23411E-03   -0.67960E-05 10788   0.649E-02    0.638E-02
DAV:  13    -0.127829348748E+04    0.19966E-03   -0.10177E-04 11676   0.650E-02    0.517E-02
DAV:  14    -0.127829349490E+04   -0.74230E-05   -0.12296E-05  8340   0.494E-02
   1 F= -.12782935E+04 E0= -.12782587E+04  d E =-.695091E-01

Sr2Sn4Te12Pb, as DFT relaxed it:
P1; a 4.509, b 4.591, c 36.188, α 88.8, β 86.4, γ 60.6
Sr 0.968 0.478 0.654
Sr 0.569 0.164 0.763
Sn 0.170 0.806 0.870
Sn 0.769 0.449 0.972
Sn 0.051 0.510 0.340
Sn 0.702 0.158 0.442
Te 0.802 0.238 0.129
Te 0.306 0.959 0.236
Te 0.471 0.177 0.919
Te 0.269 0.821 0.708
Te 0.868 0.508 0.819
Te 0.056 0.452 0.493
Te 0.667 0.134 0.598
Te 0.430 0.782 0.393
Te 0.030 0.720 0.183
Te 0.770 0.133 0.294
Te 0.062 0.826 0.018
Te 0.368 0.996 0.077
Pb 0.343 0.812 0.545
Sr has 6 Te at 3.28–3.32 Å; Sn has 6 Te at 3.00–3.51 Å; Pb has 6 Te at 3.19–3.34 Å; Te–Te contacts of 2.85–2.92 Å.

The relaxation of Sr2Sn4Te12Pb on the coarser k-mesh, printed by the script:
step   energy/eV  volume/Å³  force/(eV/Å)  pressure/GPa  cycles
   1  -505.68417    633.997        0.1955         1.196      43
   2  -505.72973    646.759        0.2059         0.536      22
   3   -505.7556    651.921        0.0499         -0.05      13
   4  -505.75724    651.838         0.019         -0.03      19
   5  -505.75722    651.502        0.0175         -0.01      21

VASP's OSZICAR for Sr2Sn4Te12Pb, on the final 6×6×1 k-mesh:
DAV:  20    -0.506990826344E+03   -0.11795E+01   -0.76889E+00  8226   0.148E+01    0.235E+01
DAV:  21    -0.506790299218E+03    0.20053E+00   -0.82082E-01  7740   0.873E+00    0.248E+01
DAV:  22    -0.506957555166E+03   -0.16726E+00   -0.18449E-01  7587   0.372E+00    0.244E+01
DAV:  23    -0.506588355699E+03    0.36920E+00   -0.12691E-01  7866   0.302E+00    0.231E+01
DAV:  24    -0.507505989782E+03   -0.91763E+00   -0.40617E+00  7677   0.141E+01    0.181E+01
DAV:  25    -0.507590914924E+03   -0.84925E-01   -0.27732E+00  7767   0.607E+00    0.183E+01
DAV:  26    -0.507593802413E+03   -0.28875E-02   -0.15664E-01  8172   0.378E+00    0.182E+01
DAV:  27    -0.507259901175E+03    0.33390E+00   -0.98952E-02  8235   0.151E+00    0.178E+01
DAV:  28    -0.508225407329E+03   -0.96551E+00   -0.13331E+00  6831   0.524E+00    0.146E+01
DAV:  29    -0.507169037809E+03    0.10564E+01   -0.73267E-01  7614   0.357E+00    0.138E+01
DAV:  30    -0.506865127826E+03    0.30391E+00   -0.52100E-01  7641   0.256E+00    0.135E+01
DAV:  31    -0.506725366455E+03    0.13976E+00   -0.16186E-01  8379   0.222E+00    0.133E+01
DAV:  32    -0.506670683278E+03    0.54683E-01   -0.43524E-02  7488   0.112E+00    0.132E+01
DAV:  33    -0.506672086852E+03   -0.14036E-02   -0.12102E-02  8136   0.942E-01    0.130E+01
DAV:  34    -0.506485528798E+03    0.18656E+00   -0.11040E-01  7560   0.370E+00    0.126E+01
DAV:  35    -0.506341633986E+03    0.14389E+00   -0.12460E-01  7254   0.218E+00    0.121E+01
DAV:  36    -0.506316501247E+03    0.25133E-01   -0.44786E-02  7767   0.915E-01    0.121E+01
DAV:  37    -0.506283556255E+03    0.32945E-01   -0.67933E-03  7623   0.508E-01    0.119E+01
DAV:  38    -0.506261921969E+03    0.21634E-01   -0.20147E-03  8064   0.270E-01    0.118E+01
DAV:  39    -0.506185978496E+03    0.75943E-01   -0.10025E-02  7785   0.822E-01    0.116E+01
DAV:  40    -0.505948423518E+03    0.23755E+00   -0.13651E-01  7434   0.255E+00    0.107E+01
DAV:  41    -0.505956089403E+03   -0.76659E-02   -0.45507E-02  7443   0.754E-01    0.106E+01
DAV:  42    -0.505947684821E+03    0.84046E-02   -0.25818E-03  8226   0.382E-01    0.106E+01
DAV:  43    -0.505944303231E+03    0.33816E-02   -0.75473E-04  7965   0.155E-01    0.106E+01
DAV:  44    -0.505909513511E+03    0.34790E-01   -0.62712E-03  7506   0.412E-01    0.100E+01
DAV:  45    -0.505862099995E+03    0.47414E-01   -0.25722E-02  7704   0.745E-01    0.905E+00
DAV:  46    -0.505848861765E+03    0.13238E-01   -0.13004E-02  7803   0.461E-01    0.874E+00
DAV:  47    -0.506089256045E+03   -0.24039E+00   -0.37690E-01  7173   0.595E+00    0.135E+01
DAV:  48    -0.506147571142E+03   -0.58315E-01   -0.21508E-01  7488   0.180E+00    0.143E+01
DAV:  49    -0.506157519975E+03   -0.99488E-02   -0.20544E-02  8100   0.114E+00    0.141E+01
DAV:  50    -0.506163681009E+03   -0.61610E-02   -0.70601E-03  7596   0.610E-01    0.147E+01
DAV:  51    -0.506169364063E+03   -0.56831E-02   -0.25631E-03  8010   0.419E-01    0.143E+01
DAV:  52    -0.506763912547E+03   -0.59455E+00   -0.12962E+00  6876   0.837E+00    0.813E+00
DAV:  53    -0.506837068765E+03   -0.73156E-01   -0.92249E-01  7371   0.369E+00    0.904E+00
DAV:  54    -0.506896974143E+03   -0.59905E-01   -0.84609E-02  8532   0.203E+00    0.937E+00
DAV:  55    -0.506961647353E+03   -0.64673E-01   -0.17908E-02  8100   0.107E+00    0.979E+00
DAV:  56    -0.507011125179E+03   -0.49478E-01   -0.82084E-02  7794   0.213E+00    0.100E+01
DAV:  57    -0.505995210043E+03    0.10159E+01   -0.10506E+00  7461   0.596E+00    0.536E+00
DAV:  58    -0.506277040634E+03   -0.28183E+00   -0.10134E+00  7317   0.427E+00    0.592E+00
DAV:  59    -0.506379892449E+03   -0.10285E+00   -0.36340E-01  7686   0.253E+00    0.588E+00
DAV:  60    -0.506234884191E+03    0.14501E+00   -0.58344E-02  7776   0.174E+00    0.508E+00
DAV:  61    -0.506111137888E+03    0.12375E+00   -0.56486E-02  8010   0.161E+00    0.457E+00
DAV:  62    -0.505848417056E+03    0.26272E+00   -0.50134E-01  7920   0.368E+00    0.475E+00
DAV:  63    -0.505854509319E+03   -0.60923E-02   -0.19558E-01  7146   0.171E+00    0.431E+00
DAV:  64    -0.505842068384E+03    0.12441E-01   -0.20671E-02  8298   0.913E-01    0.414E+00
DAV:  65    -0.505834200100E+03    0.78683E-02   -0.59861E-03  7776   0.471E-01    0.395E+00
DAV:  66    -0.505808947549E+03    0.25253E-01   -0.52072E-03  7983   0.842E-01    0.339E+00
DAV:  67    -0.505752549564E+03    0.56398E-01   -0.78460E-02  7704   0.306E+00    0.237E+00
DAV:  68    -0.505745884085E+03    0.66655E-02   -0.72202E-02  7335   0.147E+00    0.171E+00
DAV:  69    -0.505744467092E+03    0.14170E-02   -0.25493E-02  7920   0.868E-01    0.109E+00
DAV:  70    -0.505742635635E+03    0.18315E-02   -0.41746E-03  8163   0.600E-01    0.941E-01
DAV:  71    -0.505742645136E+03   -0.95016E-05   -0.39451E-03  8298   0.427E-01    0.786E-01
DAV:  72    -0.505742579407E+03    0.65729E-04   -0.22913E-03  7677   0.293E-01    0.728E-01
DAV:  73    -0.505742125240E+03    0.45417E-03   -0.12088E-03  7542   0.360E-01    0.407E-01
DAV:  74    -0.505742007583E+03    0.11766E-03   -0.10024E-03  7632   0.284E-01    0.249E-01
DAV:  75    -0.505742100911E+03   -0.93329E-04   -0.87831E-04  8307   0.191E-01    0.249E-01
DAV:  76    -0.505742071827E+03    0.29084E-04   -0.17569E-04  6174   0.104E-01    0.199E-01
DAV:  77    -0.505742073871E+03   -0.20439E-05   -0.59527E-05  5913   0.579E-02    0.192E-01
DAV:  78    -0.505742069334E+03    0.45369E-05   -0.15650E-05  3798   0.456E-02
   1 F= -.50574207E+03 E0= -.50574207E+03  d E =-.895669E-29

SnTe, as DFT relaxed it:
Fm-3m; a 6.343, b 6.343, c 6.343, α 90.0, β 90.0, γ 90.0
Sn 4a 0.000 0.000 0.000
Te 4b 0.500 0.000 0.000
Sn has 6 Te at 3.17 Å.

The relaxation of SnTe on the coarser k-mesh, printed by the script:
step  energy/eV  volume/Å³  force/(eV/Å)  pressure/GPa  cycles
   1  -50.12001     65.701             0        -1.237      11
   2  -50.12673     64.395             0        -0.385      10
   3  -50.12753     63.806             0         0.011      12

VASP's OSZICAR for SnTe, on the final 6×6×6 k-mesh:
       N       E                     dE             d eps       ncg     rms          rms(c)
DAV:   1    -0.501198984588E+02   -0.50120E+02   -0.53419E-01  1328   0.743E+00    0.103E+00
DAV:   2    -0.501220037077E+02   -0.21052E-02   -0.38107E-02  1616   0.290E+00    0.924E-01
DAV:   3    -0.501244908102E+02   -0.24871E-02   -0.58782E-03  1376   0.750E-01    0.398E-01
DAV:   4    -0.501250918251E+02   -0.60101E-03   -0.13502E-03  1376   0.272E-01    0.865E-02
DAV:   5    -0.501248805652E+02    0.21126E-03   -0.45259E-04  1312   0.113E-01    0.438E-02
DAV:   6    -0.501248821173E+02   -0.15521E-05   -0.42828E-06  1392   0.327E-02    0.116E-02
DAV:   7    -0.501248743597E+02    0.77576E-05   -0.24792E-07  1280   0.301E-03    0.181E-03
DAV:   8    -0.501248666922E+02    0.76675E-05   -0.19201E-07  1184   0.239E-03    0.126E-03
DAV:   9    -0.501248633306E+02    0.33617E-05   -0.59589E-08  1088   0.151E-03    0.574E-04
DAV:  10    -0.501248638966E+02   -0.56607E-06   -0.14148E-08  1216   0.149E-03
   1 F= -.50124864E+02 E0= -.50124796E+02  d E =-.136562E-03

The lowest states of the two searches for Sr2Sn5Te16Pb2, in the potential:
group  atoms  Å³/atom  meV/atom
P1        50    32.84       0.0
P1        50    32.90       0.0
P1        50    32.60       0.5
P1        50    32.80       0.5
P1        50    32.86       0.7
P1        50    32.93       0.7
P1        25    32.31      22.5
Pm        25    32.07      25.3
P1        50    32.57      26.1
P1        25    32.63      26.9
P1        50    33.13      27.2
P1        25    32.59      27.4

The lowest of them:
P1; a 8.822, b 9.004, c 21.097, α 90.3, β 101.5, γ 90.0
Sr 0.666 0.251 0.813
Sr 0.662 0.752 0.809
Sr 0.164 0.751 0.809
Sr 0.164 0.251 0.814
Sn 0.324 0.744 0.138
Sn 0.002 0.017 0.990
Sn 0.498 0.013 0.990
Sn 0.145 0.063 0.384
Sn 0.290 0.054 0.566
Sn 0.821 0.753 0.139
Sn 0.502 0.510 0.990
Sn 0.998 0.506 0.991
Sn 0.643 0.435 0.384
Sn 0.053 0.501 0.300
Te 0.505 0.258 0.507
Te 0.547 0.783 0.515
Te 0.751 0.749 0.997
Te 0.350 0.258 0.682
Te 0.433 0.001 0.852
Te 0.096 0.997 0.679
Te 0.752 0.249 0.996
Te 0.207 0.870 0.274
Te 0.350 0.749 0.677
Te 0.081 0.987 0.148
Te 0.934 0.999 0.853
Te 0.694 0.028 0.475
Te 0.604 0.999 0.679
Te 0.383 0.281 0.308
Te 0.564 0.989 0.157
Te 0.913 0.821 0.395
Te 0.052 0.716 0.515
Te 0.010 0.240 0.506
Te 0.251 0.250 0.996
Te 0.851 0.753 0.678
Te 0.933 0.505 0.853
Te 0.597 0.504 0.680
Te 0.253 0.748 0.996
Te 0.887 0.216 0.308
Te 0.850 0.243 0.681
Te 0.582 0.500 0.150
Te 0.434 0.503 0.853
Te 0.197 0.469 0.473
Te 0.104 0.502 0.680
Te 0.717 0.620 0.275
Te 0.063 0.499 0.159
Te 0.412 0.676 0.395
Pb 0.323 0.256 0.151
Pb 0.551 0.986 0.303
Pb 0.824 0.240 0.149
Pb 0.790 0.466 0.562
Sr has 9 Te at 3.26–3.90 Å; Sn has 3 to 6 Te at 2.83–3.60 Å; Pb has 5 to 8 Te at 3.06–3.61 Å; Te–Te contacts of 2.75–3.18 Å.

The lowest of them:
P1; a 4.502, b 7.751, c 32.268, α 83.9, β 87.4, γ 89.1
Sr 0.427 0.938 0.675
Sr 0.468 0.659 0.554
Sn 0.958 0.711 0.795
Sn 0.555 0.772 0.210
Sn 0.028 0.572 0.324
Sn 0.496 0.367 0.435
Sn 0.452 0.215 0.796
Sn 0.056 0.271 0.210
Sn 0.526 0.073 0.323
Sn 0.999 0.864 0.437
Te 0.059 0.988 0.913
Te 0.040 0.922 0.092
Te 0.070 0.693 0.973
Te 0.451 0.800 0.033
Te 0.414 0.850 0.848
Te 0.096 0.639 0.157
Te 0.906 0.079 0.737
Te 0.564 0.446 0.268
Te 0.947 0.801 0.614
Te 0.527 0.737 0.380
Te 0.990 0.520 0.492
Te 0.554 0.490 0.914
Te 0.540 0.422 0.092
Te 0.569 0.194 0.973
Te 0.949 0.299 0.033
Te 0.911 0.354 0.848
Te 0.597 0.139 0.157
Te 0.408 0.573 0.736
Te 0.063 0.946 0.268
Te 0.444 0.299 0.615
Te 0.027 0.234 0.380
Te 0.488 0.025 0.493
Pb 0.975 0.154 0.554
Pb 0.955 0.431 0.677
Sr has 6 Te at 3.23–3.28 Å; Sn has 6 Te at 2.97–3.43 Å; Pb has 6 Te at 3.13–3.35 Å; Te–Te contacts of 2.83–2.88 Å.

The lowest states of the two searches for SrSn5Te15Pb2, in the potential:
group  atoms  Å³/atom  meV/atom
P1        46    32.01       0.0
Pm        46    31.98       0.0
Cm        46    31.99       0.1
Cm        46    31.97       0.2
Amm2      23    32.04       0.2
Cm        23    31.95       0.2
Cm        23    31.95       0.3
Pm        23    32.03       0.3
P1        46    31.99       0.3
Cm        23    32.02       0.3
Pm        46    32.01       0.3
Pm        46    32.03       0.3

The lowest of them:
P1; a 8.807, b 8.807, c 19.236, α 96.5, β 96.6, γ 90.1
Sr 0.412 0.913 0.653
Sr 0.912 0.413 0.654
Sn 0.017 0.017 0.069
Sn 0.601 0.601 0.408
Sn 0.225 0.224 0.897
Sn 0.016 0.516 0.063
Sn 0.808 0.807 0.232
Sn 0.725 0.225 0.900
Sn 0.100 0.101 0.407
Sn 0.725 0.723 0.897
Sn 0.516 0.016 0.063
Sn 0.308 0.307 0.232
Te 0.931 0.933 0.731
Te 0.392 0.392 0.572
Te 0.101 0.602 0.410
Te 0.184 0.184 0.741
Te 0.479 0.979 0.902
Te 0.182 0.683 0.734
Te 0.770 0.770 0.068
Te 0.057 0.557 0.231
Te 0.974 0.979 0.905
Te 0.264 0.771 0.069
Te 0.349 0.348 0.398
Te 0.139 0.641 0.564
Te 0.058 0.058 0.235
Te 0.351 0.852 0.410
Te 0.640 0.641 0.564
Te 0.431 0.432 0.729
Te 0.891 0.893 0.573
Te 0.602 0.102 0.410
Te 0.685 0.686 0.742
Te 0.973 0.472 0.902
Te 0.683 0.183 0.737
Te 0.264 0.264 0.068
Te 0.558 0.057 0.232
Te 0.479 0.472 0.902
Te 0.770 0.264 0.067
Te 0.848 0.849 0.398
Te 0.641 0.141 0.566
Te 0.559 0.559 0.238
Te 0.851 0.351 0.409
Te 0.139 0.140 0.563
Pb 0.225 0.725 0.900
Pb 0.310 0.810 0.243
Pb 0.517 0.518 0.070
Pb 0.810 0.310 0.242
Sr has 8 Te at 3.47–3.56 Å; Sn has 6 Te at 2.96–3.26 Å; Pb has 6 Te at 3.12–3.32 Å; Te–Te contacts of 2.93–3.13 Å.

The lowest of them:
Cm; a 29.616, b 4.331, c 10.845, α 90.0, β 92.2, γ 90.0
Sr 2a 0.391 0.000 0.380
Sr 2a 0.027 0.000 0.700
Sn 2a 0.149 0.000 0.482
Sn 2a 0.269 0.000 0.605
Sn 2a 0.162 0.500 0.120
Sn 2a 0.257 0.500 0.962
Sn 2a 0.394 0.500 0.800
Te 2a 0.135 0.000 0.834
Te 2a 0.309 0.000 0.856
Te 2a 0.441 0.000 0.672
Te 2a 0.082 0.500 0.516
Te 2a 0.224 0.500 0.348
Te 2a 0.349 0.500 0.156
Te 2a 0.490 0.500 0.008
Te 2a 0.111 0.000 0.228
Te 2a 0.283 0.000 0.249
Te 2a 0.195 0.500 0.735
Te 2a 0.336 0.500 0.565
Te 2a 0.475 0.500 0.413
Te 2a 0.070 0.500 0.924
Te 2a 0.426 0.000 0.068
Pb 2a 0.022 0.500 0.272
Sr has 9 Te at 3.32–3.59 Å; Sn has 4 or 5 Te at 2.91–3.47 Å; Pb has 6 Te at 3.02–3.52 Å; Te–Te contacts of 2.95–3.11 Å.

The lowest states of the two searches for Sr2Sn4Te12Pb, in the potential:
group  atoms  Å³/atom  meV/atom
P1        19    33.37       0.0
P1        19    33.37       0.0
P1        38    33.37       0.3
P1        19    33.38       0.3
P1        19    33.39       1.0
P1        19    33.39       1.0
P1        38    33.38       1.2
P1        38    33.39       1.3
P1        38    33.40       2.1
P1        38    33.39       2.1
P1        38    33.41       2.3
P1        38    33.41       2.3

The lowest of them:
P1; a 4.489, b 4.539, c 35.852, α 87.7, β 86.4, γ 60.4
Sr 0.381 0.521 0.653
Sr 0.666 0.840 0.763
Sn 0.957 0.202 0.871
Sn 0.254 0.561 0.972
Sn 0.608 0.483 0.340
Sn 0.858 0.835 0.441
Te 0.070 0.760 0.130
Te 0.459 0.041 0.236
Te 0.604 0.832 0.920
Te 0.023 0.180 0.708
Te 0.310 0.498 0.819
Te 0.457 0.539 0.492
Te 0.738 0.862 0.598
Te 0.181 0.209 0.392
Te 0.781 0.285 0.183
Te 0.937 0.858 0.294
Te 0.911 0.186 0.019
Te 0.557 0.005 0.077
Pb 0.120 0.179 0.544
Sr has 6 Te at 3.26–3.30 Å; Sn has 6 Te at 2.98–3.45 Å; Pb has 6 Te at 3.15–3.32 Å; Te–Te contacts of 2.83–2.87 Å.

The lowest states of the two searches for SrSn4Te13Pb2, in the potential:
group  atoms  Å³/atom  meV/atom
P1        60    32.78       0.0
P1        60    32.77       0.4
P1        60    32.76       0.4
P1        60    32.76       0.5
P1        60    32.77       0.9
P1        60    32.78       1.0
P1        40    33.12      12.6
P1        40    33.12      12.6
P1        40    33.18      12.6
P1        40    33.18      12.7
P1        40    33.18      12.7
P1        40    33.15      12.8

The lowest of them:
P1; a 9.127, b 11.910, c 19.595, α 107.4, β 95.7, γ 101.0
Sr 0.213 0.003 0.206
Sr 0.779 0.335 0.133
Sr 0.350 0.672 0.065
Sn 0.715 0.999 0.201
Sn 0.962 0.670 0.475
Sn 0.381 0.333 0.540
Sn 0.254 0.674 0.669
Sn 0.119 0.993 0.800
Sn 0.449 0.673 0.468
Sn 0.550 0.667 0.867
Sn 0.042 0.670 0.861
Sn 0.917 0.010 0.994
Sn 0.282 0.337 0.134
Sn 0.605 0.996 0.793
Sn 0.678 0.329 0.736
Te 0.652 0.503 0.507
Te 0.884 0.510 0.304
Te 0.490 0.160 0.160
Te 0.724 0.822 0.439
Te 0.373 0.483 0.303
Te 0.910 0.826 0.220
Te 0.077 0.509 0.114
Te 0.636 0.847 0.030
Te 0.275 0.513 0.894
Te 0.114 0.836 0.032
Te 0.575 0.335 0.336
Te 0.147 0.639 0.265
Te 0.028 0.000 0.396
Te 0.845 0.841 0.835
Te 0.045 0.821 0.639
Te 0.161 0.503 0.503
Te 0.886 0.150 0.758
Te 0.519 0.827 0.631
Te 0.584 0.180 0.569
Te 0.221 0.829 0.436
Te 0.807 0.146 0.367
Te 0.441 0.839 0.236
Te 0.294 0.164 0.377
Te 0.738 0.636 0.663
Te 0.820 0.007 0.614
Te 0.177 0.339 0.720
Te 0.995 0.165 0.166
Te 0.712 0.175 0.959
Te 0.332 0.832 0.829
Te 0.552 0.497 0.102
Te 0.190 0.181 0.964
Te 0.766 0.506 0.893
Te 0.411 0.162 0.769
Te 0.966 0.494 0.699
Te 0.097 0.179 0.577
Te 0.476 0.500 0.700
Te 0.416 0.009 0.009
Te 0.978 0.324 0.936
Te 0.846 0.698 0.066
Pb 0.078 0.328 0.336
Pb 0.643 0.668 0.271
Pb 0.876 0.330 0.529
Pb 0.313 0.990 0.602
Pb 0.524 0.990 0.407
Pb 0.480 0.350 0.930
Sr has 6 Te at 3.22–3.32 Å; Sn has 6 Te at 2.96–3.36 Å; Pb has 6 Te at 3.08–3.37 Å; Te–Te contacts of 2.76–3.16 Å.
